# Excerpts of the DFT runs: BaReMo5

Calculated with VASP (r²SCAN+rVV10).

BaReMo5 is treated as an alloy, with no charges.

VASP, the last line of OSZICAR for every state that had DFT:
polymorph F1, state F1-1, 42 atoms: 1 F= -.12825472E+04 E0= -.12824462E+04  d E =-.201994E+00
    E0 / atoms = -1282.44620 / 42 = -30.53443 eV
polymorph F1, state F1-345, 42 atoms: 1 F= -.12823192E+04 E0= -.12822259E+04  d E =-.186655E+00
    E0 / atoms = -1282.22590 / 42 = -30.52919 eV
polymorph F1, state F1-1470, 42 atoms: 1 F= -.12821826E+04 E0= -.12820985E+04  d E =-.168025E+00
    E0 / atoms = -1282.09850 / 42 = -30.52615 eV
polymorph F1, state F1-1826, 42 atoms: 1 F= -.12820914E+04 E0= -.12820014E+04  d E =-.179957E+00
    E0 / atoms = -1282.00140 / 42 = -30.52384 eV
polymorph F1, state F1-SQS, 42 atoms: 1 F= -.12817509E+04 E0= -.12816674E+04  d E =-.167052E+00
    E0 / atoms = -1281.66740 / 42 = -30.51589 eV

VASP's OSZICAR for state F1-1:
       N       E                     dE             d eps       ncg     rms          rms(c)
DAV:   1    -0.128255002252E+04   -0.12826E+04   -0.86479E-03  6435   0.269E-01    0.500E-01
DAV:   2    -0.128254728938E+04    0.27331E-02   -0.46328E-03  6525   0.150E-01    0.503E-01
DAV:   3    -0.128254729345E+04   -0.40719E-05   -0.65436E-04  6060   0.753E-02    0.526E-01
DAV:   4    -0.128254732810E+04   -0.34655E-04   -0.15401E-04  5340   0.302E-02    0.513E-01
DAV:   5    -0.128254713624E+04    0.19186E-03   -0.33725E-04  4860   0.589E-02    0.438E-01
DAV:   6    -0.128254734320E+04   -0.20695E-03   -0.57800E-04  5790   0.787E-02    0.328E-01
DAV:   7    -0.128254737028E+04   -0.27082E-04   -0.23256E-04  6255   0.521E-02    0.209E-01
DAV:   8    -0.128254718740E+04    0.18287E-03   -0.19361E-04  4755   0.678E-02    0.113E-01
DAV:   9    -0.128254716782E+04    0.19589E-04   -0.10878E-04  5085   0.349E-02    0.114E-01
DAV:  10    -0.128254717249E+04   -0.46731E-05   -0.15048E-05  3195   0.156E-02
   1 F= -.12825472E+04 E0= -.12824462E+04  d E =-.201994E+00

VASP's OUTCAR for state F1-1, positions and forces, with the atoms in the order Mo Mo Mo Mo Mo Mo Mo Mo Mo Mo Mo Mo Mo Mo Mo Mo Mo Mo Mo Mo Mo Mo Mo Mo Mo Mo Mo Mo Mo Mo Ba Ba Ba Ba Ba Ba Re Re Re Re Re Re:
 POSITION                                       TOTAL-FORCE (eV/Angst)
 -----------------------------------------------------------------------------------
      2.21221      0.00000     37.83246         0.000000     -0.000000     -0.005439
      2.21221      0.00000     40.98883        -0.000000     -0.000000     -0.004607
      2.21221      0.00000     34.69554         0.000000      0.000000      0.000450
      0.00000      0.00000     36.30416        -0.000000      0.000000      0.000347
      2.21221      0.00000     28.40561         0.000000      0.000000      0.004582
      0.00000      0.00000     29.99290         0.000000     -0.000000      0.000805
      2.21221      0.00000     31.55051         0.000000      0.000000     -0.000957
      0.00000      0.00000     23.70615        -0.000000     -0.000000      0.002654
      2.21221      0.00000     25.26153         0.000000     -0.000000      0.004063
      2.21221      0.00000     18.96487        -0.000000     -0.000000      0.000072
      0.00000      0.00000     20.56792        -0.000000      0.000000      0.000512
      2.21221      0.00000     22.10750         0.000000      0.000000      0.002508
      0.00000      2.21221     15.80613         0.000000     -0.000000     -0.005068
      2.21221      0.00000     15.80613         0.000000      0.000000     -0.005068
      0.00000      0.00000     17.44829         0.000000      0.000000     -0.001120
      0.00000      2.21221     37.83246        -0.000000      0.000000     -0.005439
      2.21221      2.21221     39.34801        -0.000000      0.000000     -0.008211
      0.00000      2.21221     40.98883         0.000000     -0.000000     -0.004607
      2.21221      2.21221     33.09887         0.000000     -0.000000     -0.000922
      0.00000      2.21221     34.69554        -0.000000     -0.000000      0.000450
      2.21221      2.21221     36.23294         0.000000      0.000000     -0.000167
      0.00000      2.21221     28.40561        -0.000000      0.000000      0.004582
      2.21221      2.21221     29.96214        -0.000000     -0.000000     -0.000248
      0.00000      2.21221     31.55051         0.000000     -0.000000     -0.000957
      2.21221      2.21221     23.65545        -0.000000      0.000000      0.002963
      0.00000      2.21221     25.26153         0.000000     -0.000000      0.004063
      2.21221      2.21221     26.81236        -0.000000     -0.000000      0.004812
      0.00000      2.21221     18.96487        -0.000000      0.000000      0.000072
      2.21221      2.21221     20.49469        -0.000000      0.000000      0.002066
      0.00000      2.21221     22.10750         0.000000      0.000000      0.002508
      2.21221      2.21221      0.26675         0.000000      0.000000      0.000813
      2.21221      2.21221      6.74471        -0.000000      0.000000     -0.001866
      2.21221      2.21221     12.93927         0.000000      0.000000     -0.000126
      0.00000      0.00000     43.85507        -0.000000     -0.000000      0.004420
      0.00000      0.00000      3.47368        -0.000000      0.000000      0.003020
      0.00000      0.00000      9.95212        -0.000000      0.000000      0.002804
      0.00000      0.00000     39.49275        -0.000000      0.000000     -0.003641
      0.00000      0.00000     33.14171         0.000000     -0.000000      0.003338
      0.00000      0.00000     26.84799        -0.000000      0.000000      0.003122
      0.00000      0.00000     14.53603         0.000000      0.000000      0.002137
      2.21221      2.21221     42.25993        -0.000000      0.000000     -0.001742
      2.21221      2.21221     17.29657        -0.000000     -0.000000     -0.006977
 -----------------------------------------------------------------------------------
    total drift:                                0.000000      0.000000     -0.035300
